# More states and competing phases in DFT: TlPd2Cl5

DFT here is VASP in r²SCAN+rVV10.

S19, as DFT relaxed it:
P-1; a 4.528, b 13.331, c 19.829, α 95.8, β 93.3, γ 92.1
Tl 2i 0.676 0.334 0.949
Tl 2i 0.108 0.006 0.619
Tl 2i 0.700 0.341 0.723
Pd 2i 0.658 0.586 0.842
Pd 2i 0.158 0.328 0.335
Pd 2i 0.324 0.161 0.170
Pd 2i 0.006 0.248 0.515
Pd 1d 0.500 0.000 0.000
Pd 2i 0.717 0.091 0.826
Pd 1g 0.000 0.500 0.500
Cl 2i 0.512 0.594 0.729
Cl 2i 0.012 0.715 0.842
Cl 2i 0.605 0.844 0.946
Cl 2i 0.692 0.545 0.159
Cl 2i 0.225 0.427 0.045
Cl 2i 0.836 0.250 0.402
Cl 2i 0.348 0.379 0.510
Cl 2i 0.838 0.082 0.940
Cl 2i 0.346 0.965 0.820
Cl 2i 0.954 0.512 0.617
Cl 2i 0.736 0.831 0.714
Cl 2i 0.075 0.220 0.831
Cl 2i 0.637 0.104 0.712
Cl 2i 0.671 0.114 0.519
Cl 2i 0.149 0.245 0.628
Tl has 8 Cl at 3.08–3.68 Å; Pd has 4 Cl at 2.29–2.33 Å.

The relaxation of S19 on the coarser k-mesh, printed by the script:
step   energy/eV  volume/Å³  force/(eV/Å)  pressure/GPa  cycles
   1  -780.05669   1202.969        0.2377         0.759       9
   2  -780.05725   1184.621        0.2385         1.039      12
   3   -780.1454   1188.131        0.1065         0.485      14
   4  -780.17439   1191.463        0.0362         0.116      13
   5  -780.18351   1187.964        0.0225         0.059      11

VASP's OSZICAR for S19, on the final 5×2×2 k-mesh:
       N       E                     dE             d eps       ncg     rms          rms(c)
DAV:   1    -0.780075716768E+03   -0.78008E+03   -0.90810E+00  8536   0.123E+01    0.420E+00
DAV:   2    -0.780114264811E+03   -0.38548E-01   -0.11691E+00 13768   0.657E+00    0.384E+00
DAV:   3    -0.780122109170E+03   -0.78444E-02   -0.85722E-02 12256   0.153E+00    0.319E+00
DAV:   4    -0.780129763670E+03   -0.76545E-02   -0.33237E-02 12744   0.925E-01    0.322E-01
DAV:   5    -0.780129176275E+03    0.58740E-03   -0.45650E-03 11872   0.580E-01    0.192E-01
DAV:   6    -0.780129279003E+03   -0.10273E-03   -0.11071E-03 12816   0.213E-01    0.125E-01
DAV:   7    -0.780129294381E+03   -0.15378E-04   -0.19606E-04 10704   0.703E-02    0.608E-02
DAV:   8    -0.780129299458E+03   -0.50772E-05   -0.25048E-05  5280   0.373E-02
   1 F= -.78012930E+03 E0= -.78012930E+03  d E =-.250453E-65

S20, as DFT relaxed it:
P-1; a 4.500, b 13.382, c 19.860, α 95.8, β 92.8, γ 92.8
Tl 2i 0.834 0.665 0.278
Tl 2i 0.435 0.995 0.385
Tl 2i 0.190 0.335 0.947
Pd 2i 0.799 0.913 0.176
Pd 2i 0.337 0.669 0.666
Pd 1h 0.500 0.500 0.500
Pd 2i 0.508 0.752 0.487
Pd 2i 0.151 0.583 0.843
Pd 2i 0.830 0.164 0.168
Pd 1a 0.000 0.000 0.000
Cl 2i 0.665 0.918 0.063
Cl 2i 0.164 0.041 0.178
Cl 2i 0.663 0.749 0.600
Cl 2i 0.156 0.621 0.490
Cl 2i 0.773 0.174 0.284
Cl 2i 0.550 0.489 0.384
Cl 2i 0.854 0.884 0.485
Cl 2i 0.380 0.757 0.375
Cl 2i 0.441 0.782 0.174
Cl 2i 0.900 0.902 0.289
Cl 2i 0.008 0.588 0.730
Cl 2i 0.508 0.713 0.843
Cl 2i 0.108 0.844 0.948
Cl 2i 0.202 0.548 0.157
Cl 2i 0.733 0.426 0.044
Tl has 7 or 8 Cl at 3.09–3.71 Å; Pd has 4 Cl at 2.29–2.33 Å.

The relaxation of S20 on the coarser k-mesh, printed by the script:
step   energy/eV  volume/Å³  force/(eV/Å)  pressure/GPa  cycles
   1  -780.05407   1202.892        0.2366         0.758       9
   2   -780.0573   1185.087        0.2381         1.023      12
   3  -780.14449   1186.754        0.1167         0.517      14
   4  -780.17565   1187.221        0.0558         0.292      11
   5  -780.18158   1195.008        0.0287         -0.11      14
   6  -780.18806   1189.256        0.0208        -0.075      12
   7  -780.19032   1178.081        0.0241          0.13      14
   8  -780.19138   1183.081        0.0091         0.085      11
   9  -780.19113   1186.829        0.0075         0.016      14

VASP's OSZICAR for S20, on the final 5×2×2 k-mesh:
       N       E                     dE             d eps       ncg     rms          rms(c)
DAV:   1    -0.780089991323E+03   -0.78009E+03   -0.91015E+00  8648   0.124E+01    0.423E+00
DAV:   2    -0.780117982554E+03   -0.27991E-01   -0.11766E+00 13432   0.679E+00    0.378E+00
DAV:   3    -0.780127005574E+03   -0.90230E-02   -0.10222E-01 12368   0.166E+00    0.319E+00
DAV:   4    -0.780135255826E+03   -0.82503E-02   -0.33168E-02 12848   0.958E-01    0.331E-01
DAV:   5    -0.780134384042E+03    0.87178E-03   -0.54051E-03 11784   0.698E-01    0.184E-01
DAV:   6    -0.780134479390E+03   -0.95348E-04   -0.13238E-03 12696   0.233E-01    0.126E-01
DAV:   7    -0.780134510785E+03   -0.31394E-04   -0.23134E-04 11208   0.620E-02    0.672E-02
DAV:   8    -0.780134517894E+03   -0.71093E-05   -0.35845E-05  6088   0.597E-02
   1 F= -.78013452E+03 E0= -.78013452E+03  d E =-.782007E-44

S21, as DFT relaxed it:
P-1; a 4.514, b 7.853, c 11.756, α 83.7, β 82.5, γ 74.7
Tl 2i 0.639 0.770 0.386
Pd 2i 0.492 0.732 0.738
Pd 1d 0.500 0.000 0.000
Pd 1e 0.500 0.500 0.000
Cl 2i 0.234 0.953 0.856
Cl 2i 0.849 0.601 0.866
Cl 2i 0.557 0.259 0.894
Cl 2i 0.857 0.135 0.393
Cl 2i 0.280 0.485 0.385
Tl has 7 Cl at 3.10–3.56 Å; Pd has 4 Cl at 2.29–2.32 Å.

The relaxation of S21 on the coarser k-mesh, printed by the script:
step   energy/eV  volume/Å³  force/(eV/Å)  pressure/GPa  cycles
   1  -260.00563     400.56        0.2213         0.789      10
   2  -260.00159    392.588        0.2238         1.169      12
   3  -260.03627     397.83        0.0504          0.25      13
   4  -260.04268    396.235        0.0207         0.081      11
   5  -260.04376    396.485        0.0195          0.07      11
   6  -260.04455    397.366        0.0111         0.035      11

VASP's OSZICAR for S21, on the final 5×3×2 k-mesh:
       N       E                     dE             d eps       ncg     rms          rms(c)
DAV:   1    -0.260155869918E+03   -0.26016E+03   -0.33516E+00  4600   0.173E+01    0.337E+00
DAV:   2    -0.260034772799E+03    0.12110E+00   -0.63714E-01  5968   0.110E+01    0.186E+00
DAV:   3    -0.260041845136E+03   -0.70723E-02   -0.86362E-02  5552   0.222E+00    0.140E+00
DAV:   4    -0.260046003118E+03   -0.41580E-02   -0.26155E-02  6448   0.156E+00    0.386E-01
DAV:   5    -0.260043937066E+03    0.20661E-02   -0.65342E-03  4992   0.103E+00    0.235E-01
DAV:   6    -0.260044025248E+03   -0.88182E-04   -0.21541E-03  6224   0.265E-01    0.583E-02
DAV:   7    -0.260044036253E+03   -0.11005E-04   -0.19979E-04  5096   0.106E-01    0.224E-02
DAV:   8    -0.260044037806E+03   -0.15534E-05   -0.14911E-05  3416   0.486E-02
   1 F= -.26004404E+03 E0= -.26004404E+03  d E =-.175504E-48

S26, as DFT relaxed it:
P1; a 6.466, b 9.708, c 13.100, α 79.1, β 77.7, γ 81.7
Tl 0.254 0.825 0.627
Tl 0.810 0.111 0.403
Tl 0.207 0.376 0.086
Tl 0.765 0.662 0.862
Pd 0.550 0.899 0.268
Pd 0.457 0.080 0.747
Pd 0.890 0.090 0.876
Pd 0.102 0.929 0.133
Pd 0.562 0.406 0.742
Pd 0.467 0.587 0.222
Pd 0.915 0.557 0.356
Pd 0.129 0.397 0.613
Cl 0.093 0.878 0.866
Cl 0.204 0.673 0.352
Cl 0.587 0.980 0.897
Cl 0.334 0.182 0.593
Cl 0.890 0.136 0.156
Cl 0.703 0.762 0.402
Cl 0.704 0.932 0.651
Cl 0.306 0.002 0.395
Cl 0.832 0.280 0.637
Cl 0.391 0.042 0.138
Cl 0.127 0.350 0.333
Cl 0.187 0.207 0.853
Cl 0.626 0.445 0.352
Cl 0.314 0.725 0.087
Cl 0.926 0.609 0.623
Cl 0.685 0.305 0.897
Cl 0.710 0.485 0.095
Cl 0.315 0.555 0.838
Cl 0.812 0.814 0.137
Cl 0.432 0.507 0.593
Tl has 8 or 9 Cl at 3.13–3.75 Å; Pd has 4 Cl at 2.29–2.34 Å.

The relaxation of S26 on the coarser k-mesh, printed by the script:
step   energy/eV  volume/Å³  force/(eV/Å)  pressure/GPa  cycles
   1  -520.05996    780.763        0.2214         0.868      10
   2  -520.05153     796.47        0.2244         0.427      13
   3  -520.10615    784.308        0.0235         0.098      12

VASP's OSZICAR for S26, on the final 4×3×2 k-mesh:
       N       E                     dE             d eps       ncg     rms          rms(c)
DAV:   1    -0.520628989363E+03   -0.52063E+03   -0.77329E+00  7856   0.216E+01    0.563E+00
DAV:   2    -0.520094866666E+03    0.53412E+00   -0.17598E+00  9072   0.147E+01    0.280E+00
DAV:   3    -0.520122206846E+03   -0.27340E-01   -0.30820E-01  9816   0.276E+00    0.222E+00
DAV:   4    -0.520131136393E+03   -0.89295E-02   -0.79670E-02 10568   0.206E+00    0.735E-01
DAV:   5    -0.520125323709E+03    0.58127E-02   -0.17334E-02  9408   0.125E+00    0.458E-01
DAV:   6    -0.520125474161E+03   -0.15045E-03   -0.75734E-03 10640   0.371E-01    0.114E-01
DAV:   7    -0.520125510263E+03   -0.36102E-04   -0.50459E-04  9736   0.147E-01    0.458E-02
DAV:   8    -0.520125521826E+03   -0.11563E-04   -0.89983E-05  8064   0.590E-02    0.258E-02
DAV:   9    -0.520125525757E+03   -0.39310E-05   -0.79322E-06  3744   0.251E-02
   1 F= -.52012553E+03 E0= -.52012553E+03  d E =-.425803E-24

S28, as DFT relaxed it:
P-1; a 4.188, b 16.562, c 16.917, α 91.4, β 95.4, γ 90.7
Tl 2i 0.003 0.072 0.269
Tl 2i 0.031 0.596 0.070
Tl 2i 0.949 0.737 0.595
Pd 2i 0.996 0.669 0.332
Pd 2i 0.479 0.183 0.015
Pd 2i 0.581 0.491 0.328
Pd 2i 0.525 0.340 0.168
Pd 1d 0.500 0.000 0.000
Pd 2i 0.421 0.846 0.337
Pd 1f 0.500 0.000 0.500
Cl 2i 0.466 0.269 0.912
Cl 2i 0.525 0.439 0.075
Cl 2i 0.514 0.238 0.260
Cl 2i 0.937 0.564 0.416
Cl 2i 0.649 0.596 0.239
Cl 2i 0.148 0.092 0.939
Cl 2i 0.209 0.420 0.243
Cl 2i 0.485 0.084 0.111
Cl 2i 0.548 0.398 0.423
Cl 2i 0.848 0.263 0.093
Cl 2i 0.062 0.775 0.248
Cl 2i 0.556 0.103 0.412
Cl 2i 0.661 0.258 0.575
Cl 2i 0.208 0.086 0.575
Cl 2i 0.522 0.062 0.759
Tl has 7 or 8 Cl at 3.02–3.51 Å; Pd has 4 Cl at 2.27–2.36 Å.

The relaxation of S28 on the coarser k-mesh, printed by the script:
step   energy/eV  volume/Å³  force/(eV/Å)  pressure/GPa  cycles
   1  -779.78498   1178.819        0.2683         0.802       8
   2  -779.77341   1155.374         0.276         1.229      14
   3  -779.86841   1172.667        0.1042         0.353      14
   4  -779.88734   1167.788        0.0331         0.123      13

VASP's OSZICAR for S28, on the final 6×2×2 k-mesh:
       N       E                     dE             d eps       ncg     rms          rms(c)
DAV:   1    -0.779891000146E+03   -0.77989E+03   -0.90793E+00 12480   0.127E+01    0.433E+00
DAV:   2    -0.779889100021E+03    0.19001E-02   -0.11663E+00 17880   0.720E+00    0.351E+00
DAV:   3    -0.779898885775E+03   -0.97858E-02   -0.11820E-01 15976   0.203E+00    0.280E+00
DAV:   4    -0.779906246403E+03   -0.73606E-02   -0.37168E-02 17720   0.101E+00    0.323E-01
DAV:   5    -0.779905027159E+03    0.12192E-02   -0.67774E-03 15344   0.857E-01    0.176E-01
DAV:   6    -0.779905133249E+03   -0.10609E-03   -0.19706E-03 17240   0.280E-01    0.127E-01
DAV:   7    -0.779905137188E+03   -0.39384E-05   -0.30372E-04 16192   0.797E-02    0.750E-02
DAV:   8    -0.779905146971E+03   -0.97828E-05   -0.37461E-05  8768   0.558E-02
   1 F= -.77990515E+03 E0= -.77990515E+03  d E =-.182351E-47

S29, as DFT relaxed it:
P-1; a 4.080, b 8.009, c 12.690, α 71.9, β 87.6, γ 89.1
Tl 2i 0.980 0.369 0.661
Pd 1e 0.500 0.500 0.000
Pd 2i 0.482 0.854 0.806
Pd 1f 0.500 0.000 0.500
Cl 2i 0.163 0.746 0.968
Cl 2i 0.504 0.296 0.483
Cl 2i 0.499 0.440 0.191
Cl 2i 0.166 0.057 0.349
Cl 2i 0.543 0.871 0.179
Tl has 9 Cl at 3.07–3.56 Å; Pd has 4 Cl at 2.28–2.34 Å.

The relaxation of S29 on the coarser k-mesh, printed by the script:
step   energy/eV  volume/Å³  force/(eV/Å)  pressure/GPa  cycles
   1  -259.96362     399.36        0.2633         0.804       9
   2  -259.96399    391.415        0.2786         1.165      12
   3   -260.0066    392.875        0.0584         0.131      14
   4   -260.0092    394.921        0.0234        -0.002      14
   5  -260.01016     394.17        0.0191         0.033      11
   6  -260.01036    393.654        0.0063         0.107      12

VASP's OSZICAR for S29, on the final 6×3×2 k-mesh:
       N       E                     dE             d eps       ncg     rms          rms(c)
DAV:   1    -0.260311226721E+03   -0.26031E+03   -0.37704E+00  6380   0.227E+01    0.418E+00
DAV:   2    -0.260012979872E+03    0.29825E+00   -0.13390E+00  6768   0.160E+01    0.224E+00
DAV:   3    -0.260005694221E+03    0.72857E-02   -0.25152E-01  7252   0.598E+00    0.145E+00
DAV:   4    -0.260007170955E+03   -0.14767E-02   -0.41602E-02  7304   0.166E+00    0.930E-01
DAV:   5    -0.260008999997E+03   -0.18290E-02   -0.10850E-02  7356   0.624E-01    0.215E-01
DAV:   6    -0.260008625964E+03    0.37403E-03   -0.18305E-03  7688   0.426E-01    0.120E-01
DAV:   7    -0.260008652458E+03   -0.26495E-04   -0.58777E-04  7688   0.175E-01    0.472E-02
DAV:   8    -0.260008640590E+03    0.11868E-04   -0.83400E-05  7008   0.111E-01    0.121E-02
DAV:   9    -0.260008641861E+03   -0.12704E-05   -0.84127E-06  3104   0.316E-02
   1 F= -.26000864E+03 E0= -.26000864E+03  d E =-.441266E-27

S31, as DFT relaxed it:
P21; a 9.255, b 9.221, c 9.319, α 90.0, β 94.3, γ 90.0
Tl 2a 0.595 0.477 0.112
Tl 2a 0.432 0.976 0.364
Pd 2a 0.825 0.204 0.041
Pd 2a 0.170 0.690 0.445
Pd 2a 0.140 0.342 0.050
Pd 2a 0.853 0.807 0.416
Cl 2a 0.649 0.249 0.383
Cl 2a 0.354 0.708 0.142
Cl 2a 0.975 0.647 0.274
Cl 2a 0.015 0.220 0.219
Cl 2a 0.259 0.458 0.428
Cl 2a 0.747 0.980 0.118
Cl 2a 0.077 0.922 0.449
Cl 2a 0.911 0.425 0.966
Cl 2a 0.355 0.234 0.128
Cl 2a 0.640 0.681 0.380
Tl has 8 Cl at 3.10–3.69 Å; Pd has 4 Cl at 2.29–2.35 Å.

The relaxation of S31 on the coarser k-mesh, printed by the script:
step   energy/eV  volume/Å³  force/(eV/Å)  pressure/GPa  cycles
   1  -519.85331    794.844        0.2649         0.772       9
   2  -519.83125    810.837        0.2624         0.381      13
   3  -519.90735    791.879        0.0783         0.057      14
   4  -519.91375    792.496        0.0325         0.041      13
   5  -519.90065    792.591         0.128        -0.155      13
   6  -519.91721        793        0.0224         0.078      13

VASP's OSZICAR for S31, on the final 3×3×3 k-mesh:
       N       E                     dE             d eps       ncg     rms          rms(c)
DAV:   1    -0.519878990373E+03   -0.51988E+03   -0.59630E+00  5260   0.120E+01    0.326E+00
DAV:   2    -0.519910787875E+03   -0.31798E-01   -0.67991E-01  7824   0.574E+00    0.308E+00
DAV:   3    -0.519914092894E+03   -0.33050E-02   -0.38365E-02  6840   0.133E+00    0.235E+00
DAV:   4    -0.519918376556E+03   -0.42837E-02   -0.22588E-02  7088   0.805E-01    0.209E-01
DAV:   5    -0.519918248170E+03    0.12839E-03   -0.28285E-03  7712   0.387E-01    0.135E-01
DAV:   6    -0.519918268107E+03   -0.19937E-04   -0.53692E-04  7144   0.128E-01    0.906E-02
DAV:   7    -0.519918261938E+03    0.61692E-05   -0.11227E-04  6064   0.652E-02    0.196E-02
DAV:   8    -0.519918267022E+03   -0.50842E-05   -0.13930E-05  2968   0.291E-02
   1 F= -.51991827E+03 E0= -.51991827E+03  d E =-.532085E-71

S32, as DFT relaxed it:
P1; a 6.480, b 6.557, c 9.396, α 86.6, β 79.4, γ 76.4
Tl 0.795 0.520 0.605
Tl 0.182 0.865 0.351
Pd 0.486 0.184 0.479
Pd 0.262 0.886 0.837
Pd 0.749 0.985 0.112
Pd 0.014 0.434 0.980
Cl 0.258 0.121 0.017
Cl 0.740 0.227 0.281
Cl 0.221 0.161 0.674
Cl 0.284 0.657 0.657
Cl 0.215 0.362 0.356
Cl 0.713 0.732 0.288
Cl 0.265 0.620 0.012
Cl 0.769 0.249 0.936
Cl 0.771 0.743 0.935
Cl 0.753 0.016 0.603
Tl has 9 or 10 Cl at 3.17–3.78 Å; Pd has 4 Cl at 2.29–2.34 Å.

The relaxation of S32 on the coarser k-mesh, printed by the script:
step   energy/eV  volume/Å³  force/(eV/Å)  pressure/GPa  cycles
   1  -260.05805    379.944        0.2162         0.896       9
   2  -260.05187    387.581        0.2144         0.388      13
   3  -260.08007    381.015        0.0159         0.119      13
   4  -260.08176    381.263        0.0148         0.091      11

VASP's OSZICAR for S32, on the final 4×4×3 k-mesh:
       N       E                     dE             d eps       ncg     rms          rms(c)
DAV:   1    -0.260209758336E+03   -0.26021E+03   -0.34055E+00  7437   0.182E+01    0.344E+00
DAV:   2    -0.260070434906E+03    0.13932E+00   -0.67935E-01  9128   0.119E+01    0.189E+00
DAV:   3    -0.260078227889E+03   -0.77930E-02   -0.10318E-01  8738   0.260E+00    0.143E+00
DAV:   4    -0.260082061554E+03   -0.38337E-02   -0.27934E-02 10544   0.163E+00    0.451E-01
DAV:   5    -0.260080395328E+03    0.16662E-02   -0.55010E-03  8256   0.947E-01    0.254E-01
DAV:   6    -0.260080418212E+03   -0.22884E-04   -0.24910E-03 10568   0.371E-01    0.767E-02
DAV:   7    -0.260080421554E+03   -0.33417E-05   -0.25408E-04  8680   0.154E-01    0.325E-02
DAV:   8    -0.260080425051E+03   -0.34969E-05   -0.36897E-05  7608   0.352E-02
   1 F= -.26008043E+03 E0= -.26008043E+03  d E =-.513728-108

S33, as DFT relaxed it:
P-1; a 4.156, b 12.448, c 15.974, α 107.9, β 92.7, γ 92.8
Tl 2i 0.088 0.661 0.774
Tl 2i 0.034 0.335 0.735
Pd 1f 0.500 0.000 0.500
Pd 2i 0.569 0.819 0.082
Pd 2i 0.471 0.198 0.422
Pd 1h 0.500 0.500 0.500
Pd 1a 0.000 0.000 0.000
Pd 1e 0.500 0.500 0.000
Cl 2i 0.907 0.982 0.136
Cl 2i 0.544 0.486 0.641
Cl 2i 0.584 0.509 0.860
Cl 2i 0.140 0.033 0.396
Cl 2i 0.518 0.194 0.567
Cl 2i 0.675 0.832 0.942
Cl 2i 0.837 0.353 0.452
Cl 2i 0.213 0.661 0.027
Cl 2i 0.510 0.175 0.777
Cl 2i 0.590 0.814 0.723
Tl has 8 or 9 Cl at 3.05–3.61 Å; Pd has 4 Cl at 2.27–2.35 Å.

The relaxation of S33 on the coarser k-mesh, printed by the script:
step   energy/eV  volume/Å³  force/(eV/Å)  pressure/GPa  cycles
   1  -519.83059     788.26        0.2762         0.816       9
   2  -519.82485    772.581        0.2881         1.117      12
   3  -519.90509    781.233        0.0682         0.299      14
   4  -519.90939    786.919        0.0209        -0.087      13
   5  -519.91232    783.537        0.0274        -0.023      11

VASP's OSZICAR for S33, on the final 6×2×2 k-mesh:
       N       E                     dE             d eps       ncg     rms          rms(c)
DAV:   1    -0.520355918124E+03   -0.52036E+03   -0.72718E+00  9064   0.199E+01    0.525E+00
DAV:   2    -0.519932368677E+03    0.42355E+00   -0.16460E+00 10832   0.135E+01    0.280E+00
DAV:   3    -0.519951408418E+03   -0.19040E-01   -0.25420E-01 10856   0.310E+00    0.217E+00
DAV:   4    -0.519958213372E+03   -0.68050E-02   -0.56640E-02 11976   0.174E+00    0.767E-01
DAV:   5    -0.519955731205E+03    0.24822E-02   -0.11872E-02 10752   0.109E+00    0.367E-01
DAV:   6    -0.519955701791E+03    0.29414E-04   -0.50509E-03 12472   0.492E-01    0.133E-01
DAV:   7    -0.519955704241E+03   -0.24498E-05   -0.76911E-04 11008   0.188E-01    0.588E-02
DAV:   8    -0.519955716001E+03   -0.11760E-04   -0.15861E-04 11160   0.666E-02    0.265E-02
DAV:   9    -0.519955718002E+03   -0.20018E-05   -0.10014E-05  4560   0.379E-02
   1 F= -.51995572E+03 E0= -.51995572E+03  d E =-.394888E-15

S34, as DFT relaxed it:
P-1; a 6.435, b 9.763, c 13.034, α 80.0, β 78.1, γ 82.1
Tl 2i 0.232 0.598 0.368
Tl 2i 0.789 0.879 0.151
Pd 2i 0.546 0.658 0.017
Pd 2i 0.450 0.839 0.494
Pd 2i 0.885 0.838 0.627
Pd 2i 0.104 0.678 0.883
Cl 2i 0.092 0.629 0.612
Cl 2i 0.188 0.440 0.107
Cl 2i 0.585 0.727 0.640
Cl 2i 0.322 0.952 0.344
Cl 2i 0.894 0.884 0.903
Cl 2i 0.685 0.528 0.159
Cl 2i 0.696 0.701 0.390
Cl 2i 0.300 0.774 0.136
Cl 2i 0.819 0.044 0.392
Cl 2i 0.398 0.790 0.881
Tl has 8 Cl at 3.15–3.64 Å; Pd has 4 Cl at 2.29–2.34 Å.

The relaxation of S34 on the coarser k-mesh, printed by the script:
step   energy/eV  volume/Å³  force/(eV/Å)  pressure/GPa  cycles
   1  -520.03528    780.972        0.2114          0.87       9
   2  -520.02835    796.677        0.2161          0.44      13
   3  -520.08443    784.582        0.0149          0.12      14

VASP's OSZICAR for S34, on the final 4×3×2 k-mesh:
       N       E                     dE             d eps       ncg     rms          rms(c)
DAV:   1    -0.520654084588E+03   -0.52065E+03   -0.78985E+00  7864   0.223E+01    0.577E+00
DAV:   2    -0.520073861830E+03    0.58022E+00   -0.18435E+00  8984   0.152E+01    0.286E+00
DAV:   3    -0.520103048889E+03   -0.29187E-01   -0.33136E-01  9816   0.290E+00    0.222E+00
DAV:   4    -0.520110103027E+03   -0.70541E-02   -0.73641E-02 10640   0.199E+00    0.853E-01
DAV:   5    -0.520106237970E+03    0.38651E-02   -0.15135E-02  9448   0.113E+00    0.447E-01
DAV:   6    -0.520106193131E+03    0.44839E-04   -0.63564E-03 10768   0.404E-01    0.137E-01
DAV:   7    -0.520106218620E+03   -0.25489E-04   -0.57918E-04  9224   0.170E-01    0.536E-02
DAV:   8    -0.520106224602E+03   -0.59821E-05   -0.12721E-04  9112   0.618E-02    0.272E-02
DAV:   9    -0.520106229537E+03   -0.49348E-05   -0.75249E-06  3712   0.275E-02
   1 F= -.52010623E+03 E0= -.52010623E+03  d E =-.890081E-40

S35, as DFT relaxed it:
P-1; a 6.429, b 7.382, c 8.769, α 73.9, β 78.5, γ 86.7
Tl 2i 0.213 0.744 0.469
Pd 2i 0.103 0.207 0.048
Pd 2i 0.551 0.350 0.170
Cl 2i 0.897 0.020 0.274
Cl 2i 0.310 0.379 0.805
Cl 2i 0.684 0.668 0.590
Cl 2i 0.400 0.085 0.151
Cl 2i 0.810 0.340 0.944
Tl has 8 Cl at 3.16–3.74 Å; Pd has 4 Cl at 2.29–2.34 Å.

The relaxation of S35 on the coarser k-mesh, printed by the script:
step   energy/eV  volume/Å³  force/(eV/Å)  pressure/GPa  cycles
   1  -260.02524    390.496        0.2337         0.884       9
   2  -260.02049    398.348        0.2348         0.455      12
   3  -260.04961    391.346        0.0127         0.142      12
   4  -260.05067    391.664        0.0099         0.107      13
   5  -260.05051    391.434        0.0338         0.035      13
   6  -260.05204    391.752        0.0131         0.081      11

VASP's OSZICAR for S35, on the final 4×4×3 k-mesh:
       N       E                     dE             d eps       ncg     rms          rms(c)
DAV:   1    -0.260204319480E+03   -0.26020E+03   -0.34597E+00  7431   0.187E+01    0.351E+00
DAV:   2    -0.260042288580E+03    0.16203E+00   -0.71813E-01  9368   0.124E+01    0.194E+00
DAV:   3    -0.260050449941E+03   -0.81614E-02   -0.10677E-01  8546   0.255E+00    0.148E+00
DAV:   4    -0.260053763970E+03   -0.33140E-02   -0.29756E-02 10608   0.158E+00    0.483E-01
DAV:   5    -0.260052331750E+03    0.14322E-02   -0.52545E-03  8330   0.977E-01    0.212E-01
DAV:   6    -0.260052401401E+03   -0.69651E-04   -0.24431E-03 10528   0.356E-01    0.734E-02
DAV:   7    -0.260052386004E+03    0.15396E-04   -0.20762E-04  8536   0.154E-01    0.351E-02
DAV:   8    -0.260052389931E+03   -0.39266E-05   -0.45427E-05  7392   0.354E-02
   1 F= -.26005239E+03 E0= -.26005239E+03  d E =-.728084E-48

S36, as DFT relaxed it:
P21; a 4.653, b 9.294, c 9.254, α 90.0, β 93.9, γ 90.0
Tl 2a 0.242 0.024 0.078
Pd 2a 0.096 0.303 0.326
Pd 2a 0.135 0.175 0.642
Cl 2a 0.738 0.271 0.146
Cl 2a 0.552 0.815 0.482
Cl 2a 0.810 0.032 0.756
Cl 2a 0.986 0.576 0.585
Cl 2a 0.252 0.293 0.855
Tl has 8 Cl at 3.15–3.48 Å; Pd has 4 Cl at 2.29–2.34 Å.

The relaxation of S36 on the coarser k-mesh, printed by the script:
step   energy/eV  volume/Å³  force/(eV/Å)  pressure/GPa  cycles
   1  -259.91505    398.555        0.2566         0.771       9
   2  -259.90478    406.573        0.2562         0.371      13
   3  -259.93713    398.411        0.0399         0.042      12
   4  -259.93805    398.572        0.0116         0.151      11
   5  -259.93795    399.293        0.0076         0.097      11

VASP's OSZICAR for S36, on the final 5×3×3 k-mesh:
       N       E                     dE             d eps       ncg     rms          rms(c)
DAV:   1    -0.260036828171E+03   -0.26004E+03   -0.32701E+00  4552   0.160E+01    0.319E+00
DAV:   2    -0.259929869267E+03    0.10696E+00   -0.58699E-01  6024   0.106E+01    0.183E+00
DAV:   3    -0.259936405408E+03   -0.65361E-02   -0.78327E-02  5440   0.218E+00    0.141E+00
DAV:   4    -0.259940779256E+03   -0.43738E-02   -0.28661E-02  6584   0.153E+00    0.393E-01
DAV:   5    -0.259938359550E+03    0.24197E-02   -0.66838E-03  5088   0.108E+00    0.222E-01
DAV:   6    -0.259938512995E+03   -0.15344E-03   -0.27091E-03  5856   0.254E-01    0.472E-02
DAV:   7    -0.259938512367E+03    0.62836E-06   -0.18912E-04  5336   0.896E-02    0.240E-02
DAV:   8    -0.259938517536E+03   -0.51690E-05   -0.10083E-05  2784   0.360E-02    0.172E-02
DAV:   9    -0.259938516356E+03    0.11801E-05   -0.65763E-06  2304   0.328E-02
   1 F= -.25993852E+03 E0= -.25993852E+03  d E =-.638245E-35
